# A search for the first reaction for F1-3: KTl2Zn12Ag6Au3F36

Its self-consistent runs, the preliminary ones and those for corrections included. Energies and band edges depend on the program, functional, cutoff and k-points
| Program | Functional | Cutoff (eV) | Cell | Å³/atom | k-points | Energy (eV) | Pressure (GPa) | Largest force (eV/Å) |
| --- | --- | --- | --- | --- | --- | --- | --- | --- |
| VASP | r2scan+rvv10 (spin) | 500 | Ag1Au7 | 17.760 | 8 | −364.59059 |  | 0.0000 |
| VASP | r2scan+rvv10 | 600 | Ag1Au7 | 17.318 | 8 | −364.68703 | −0.033 | 0.0000 |
| VASP | r2scan+rvv10 (spin) | 500 | Ag1Au7 | 17.318 | 16 | −364.86105 |  | 0.0000 |
| VASP | r2scan+rvv10 | 500 | Ag1Au7 | 17.318 | 16 | −364.86104 |  | 0.0000 |
| VASP | r2scan+rvv10 | 600 | Ag1Au7 | 17.318 | 20 | −364.96499 | −0.861 | 0.0000 |
| VASP | r2scan+rvv10 (spin) | 500 | Zn2F4 | 11.515 | 15 | −43.90478 |  | 0.0088 |
| VASP | r2scan+rvv10 | 600 | Zn2F4 | 11.451 | 12 | −43.88317 | −0.113 | 0.0015 |
| VASP | r2scan+rvv10 | 600 | Zn2F4 | 11.451 | 42 | −43.88317 | −0.083 | 0.0017 |
| VASP | r2scan+rvv10 (spin) | 500 | Tl4Ag8F20 | 13.678 | 8 | −469.06213 |  | 0.0756 |
| VASP | r2scan+rvv10 | 600 | Tl4Ag8F20 | 13.408 | 8 | −469.18582 | −0.019 | 0.0044 |
| VASP | r2scan+rvv10 | 600 | Tl4Ag8F20 | 13.408 | 22 | −469.18311 | −0.039 | 0.0040 |
| VASP | r2scan+rvv10 | 600 | Tl4Ag8F20 | 13.408 | 16 | −469.18310 | −0.041 | 0.0040 |
| VASP | r2scan+rvv10 (spin) | 500 | Zn2Ag2F6 | 12.443 | 10 | −91.80121 |  | 0.0285 |
| VASP | r2scan+rvv10 | 600 | Zn2Ag2F6 | 12.251 | 6 | −91.81609 | −0.014 | 0.0110 |
| VASP | r2scan+rvv10 | 600 | Zn2Ag2F6 | 12.251 | 28 | −91.81683 | −0.016 | 0.0111 |
| VASP | r2scan+rvv10 (spin) | 500 | K1Zn1F3 | 13.207 | 10 | −39.43371 |  | 0.0000 |
| VASP | r2scan+rvv10 | 600 | K1Zn1F3 | 13.108 | 8 | −39.42547 | −0.063 | 0.0000 |
| VASP | r2scan+rvv10 | 600 | K1Zn1F3 | 13.108 | 28 | −39.42582 | −0.052 | 0.0000 |
| VASP | r2scan+rvv10 (spin) | 500 | Zn1Tl1F3 | 13.950 | 10 | −81.40944 |  | 0.0000 |
| VASP | r2scan+rvv10 | 600 | Zn1Tl1F3 | 13.804 | 8 | −81.40357 | −0.002 | 0.0000 |
| VASP | r2scan+rvv10 | 600 | Zn1Tl1F3 | 13.804 | 20 | −81.40220 | 0.023 | 0.0000 |
| VASP | r2scan+rvv10 (spin) | 500 | Ag1Au3 | 17.686 | 10 | −167.12751 |  | 0.0000 |
| VASP | r2scan+rvv10 | 600 | Ag1Au3 | 17.173 | 10 | −167.26592 | −0.049 | 0.0000 |
| VASP | r2scan+rvv10 (spin) | 500 | Ag1Au3 | 17.173 | 28 | −167.25252 |  | 0.0000 |
| VASP | r2scan+rvv10 | 500 | Ag1Au3 | 17.173 | 28 | −167.25252 |  | 0.0000 |
| VASP | r2scan+rvv10 | 600 | Ag1Au3 | 17.173 | 70 | −167.28476 | −0.105 | 0.0000 |
| VASP | r2scan+rvv10 (spin) | 500 | Ag1Pt7 | 15.495 | 8 | −376.08457 |  | 0.0000 |
| VASP | r2scan+rvv10 | 600 | Ag1Pt7 | 15.272 | 8 | −376.17221 | −0.042 | 0.0000 |
| VASP | r2scan+rvv10 (spin) | 500 | Ag1Pt7 | 15.272 | 16 | −376.31856 |  | 0.0000 |
| VASP | r2scan+rvv10 | 500 | Ag1Pt7 | 15.272 | 16 | −376.31857 |  | 0.0000 |
| VASP | r2scan+rvv10 | 600 | Ag1Pt7 | 15.272 | 20 | −376.40968 | −0.088 | 0.0000 |
| VASP | r2scan+rvv10 (spin) | 500 | K2Pt1F6 | 14.621 | 12 | −105.93119 |  | 0.0475 |
| VASP | r2scan+rvv10 | 600 | K2Pt1F6 | 14.135 | 10 | −105.92970 | 0.087 | 0.0088 |
| VASP | r2scan+rvv10 | 600 | K2Pt1F6 | 14.135 | 27 | −105.92934 | 0.063 | 0.0089 |
| VASP | r2scan+rvv10 (spin) | 500 | F6Pt1Tl2 | 16.472 | 10 | −189.92126 |  | 0.0504 |
| VASP | r2scan+rvv10 | 600 | F6Pt1Tl2 | 15.724 | 10 | −189.94649 | −0.018 | 0.0033 |
| VASP | r2scan+rvv10 | 600 | F6Pt1Tl2 | 15.724 | 26 | −189.94726 | −0.035 | 0.0037 |
| VASP | r2scan+rvv10 (spin) | 500 | Au7Pt1 | 17.429 | 8 | −396.81046 |  | 0.0000 |
| VASP | r2scan+rvv10 | 600 | Au7Pt1 | 16.981 | 8 | −396.89759 | −0.021 | 0.0000 |
| VASP | r2scan+rvv10 (spin) | 500 | Au7Pt1 | 16.981 | 16 | −396.99679 |  | 0.0000 |
| VASP | r2scan+rvv10 | 500 | Au7Pt1 | 16.981 | 16 | −396.99679 |  | 0.0000 |
| VASP | r2scan+rvv10 | 600 | Au7Pt1 | 16.981 | 20 | −397.03831 | −0.234 | 0.0000 |
| VASP | r2scan+rvv10 (spin) | 500 | Ag4F8Zn2 | 13.250 | 12 | −139.53695 |  | 0.0742 |
| VASP | r2scan+rvv10 | 600 | Ag4F8Zn2 | 12.799 | 8 | −139.63071 | 0.061 | 0.0038 |
| VASP | r2scan+rvv10 | 600 | Ag4F8Zn2 | 12.799 | 30 | −139.63260 | 0.103 | 0.0028 |
| VASP | r2scan+rvv10 (spin) | 500 | K2Zn2F6 | 13.217 | 13 | −78.87913 |  | 0.0115 |
| VASP | r2scan+rvv10 | 600 | K2Zn2F6 | 13.086 | 8 | −78.85438 | 0.080 | 0.0015 |
| VASP | r2scan+rvv10 | 600 | K2Zn2F6 | 13.086 | 33 | −78.85470 | 0.071 | 0.0014 |
| VASP | r2scan+rvv10 (spin) | 500 | Tl16F40 | 13.652 | 6 | −1069.70935 |  | 0.1961 |
| VASP | r2scan+rvv10 | 600 | Tl16F40 | 13.456 | 4 | −1069.61432 | 0.059 | 0.0269 |
| VASP | r2scan+rvv10 | 600 | Tl16F40 | 13.456 | 8 | −1069.61468 | 0.005 | 0.0254 |
